# Thermal expansion and heat capacity: Sr3Y13Al4, polymorph S11

Sr3Y13Al4 is treated as an alloy, with no charges.

Thermal expansion and heat capacity of polymorph S11, from harmonic phonons in the learned potential
| At 300 K | Value | Error bar | The bar covers |
| --- | --- | --- | --- |
| Volume expansion, first order (10⁻⁶/K) | 31.3 | ±3.3 | supercell, mesh and strain; the two theories |
| Volume expansion, quasi-harmonic over volume (10⁻⁶/K) | 34.6 | ±4.3 | the two theories; the fit's range |
| Grüneisen parameter, αBV/Cv | 0.90 | ±0.10 | supercell, mesh and strain; the two theories |
| Cp (J/(K mol of atoms)) | 24.24 | ±0.05 | supercell, mesh and strain; the expansion's bar |
| Vibrational entropy (J/(K mol of atoms)) | 40.71 | ±0.01 | supercell, mesh and strain |
| Static bulk modulus (GPa) | 36.4 | ±0.1 | supercell, mesh and strain |
| Bulk modulus, quasi-harmonic over volume (GPa) | 34.7 | ±1.2 | the fit's range |
| Cp (J/(g K)) | 0.318 | ±0.001 | supercell, mesh and strain; the expansion's bar |
| Debye temperature of the hot limit, from the mean square frequency (K) | 262 | not calculated | nothing |

Linear expansion of S11 at 300 K, to first order (10⁻⁶/K)
| Run | Along a | Along b | Along c | Least principal value | Middle | Greatest |
| --- | --- | --- | --- | --- | --- | --- |
| Main | 15.0 | 7.2 | 9.8 | 6.4 | 9.9 | 15.0 |
| Repeated with other settings | 14.7 | 7.3 | 10.3 | 6.6 | 10.3 | 14.7 |

Against temperature
| T (K) | Volume expansion, first order (10⁻⁶/K) | Volume expansion, quasi-harmonic over volume (10⁻⁶/K) | Cp, first order (J/(g K)) | Bulk modulus, quasi-harmonic over volume (GPa) |
| --- | --- | --- | --- | --- |
| 100 | 23.8 | 25.4 | 0.246 | 35.9 |
| 200 | 29.8 | 32.3 | 0.303 | 35.3 |
| 300 | 31.3 | 34.6 | 0.318 | 34.7 |
| 400 | 31.9 | 36.1 | 0.324 | 34.1 |
| 600 | 32.3 | 38.4 | 0.330 | 32.8 |
| 900 | 32.5 | 42.0 | 0.334 | 30.8 |

Sources of the error bar on the first-order volume expansion of S11, added in quadrature
| Source | Arithmetic | Change (10⁻⁶/K) |
| --- | --- | --- |
| supercell, mesh and strain | 31.60 − 31.30 | 0.30 |
| the two theories | 34.63 − 31.30 | 3.33 |

Limits and warnings
No bar covers anharmonicity beyond the quasi-harmonic level or the functional's error.
For these phonons DFT's structure of S11 was relaxed afresh in the learned potential, which changed it by −1.5% in volume and up to 0.44 Å in an atom's place. The phonons are those of the result, which can differ from the search's structure too.
With the force constants interpolated between the supercell's own wave vectors, S11 has imaginary modes down to 0.55i THz, which are left out of any sum that meets them. At q = (0, 1/2, 0) in the conventional cell's reciprocal axes, interpolation gives 0.55i THz, and a supercell that holds that wave vector gives 0.55i THz. So the structure may distort when cold, and values that hang on the lowest modes are unsure.
Values above room temperature assume that the phase survives. The electrons' heat capacity is left out.

Wall time and hardware
The relaxation and the phonons at rest, under strain and at each volume, with their tests, in the learned potential, for S11 (40 atoms in the cell): 180 s on one H100 and 20 CPU cores, both shared with up to five other calculations.


The route over volume fits a parabola to the phonons' free energy and entropy. On the same volumes, other polynomials give:
| T (K) | Fit | Volume expansion (10⁻⁶/K) | Bulk modulus (GPa) |
| --- | --- | --- | --- |
| 900 | Parabola, as above | 42.0 | 30.8 |
| 900 | Cubic | 70.1 | 19.7 |
| 900 | Quartic | 112.3 | 12.0 |
So these quasi-harmonic values hang on the fit's order, which no bar covers. The higher orders also follow the noise more, so they
  don't replace the parabola's.